# Thermoelectric transport: Sr3V5F26, polymorph S10

The bands are VASP's, in r²SCAN, with a Hubbard U where the polymorph has one.

The nominal charges in Sr3V5F26 are Sr +2, V +4 and F -1.

Flat bands
The holes and the electrons of S10 have a mass over 30, so a band's Seebeck coefficient doesn't apply to them.

Spins
U − J is 4.5 eV on V d, as fixed by matching HSE06's gap in this compound. The moments were started parallel, as in the lowest of the calculated orders, and the cell ended with 5.0 μB. That state is kept at every temperature. That parts the two spins' edges by 879 meV for holes and 824 meV for electrons. Once heat disorders the moments both spins would count alike, which can double a band's effective density of states and add up to (k/e) ln 2 to the size of its Seebeck coefficient.

No power factor or zT
Neither is given for holes and electrons, since their scattering wasn't calculated.
